# A search for the voltage window for F1-1: CrGaS3O12

Its self-consistent runs, the preliminary ones and those for corrections included. Energies and band edges depend on the cutoff and k-points, and different programs and functionals share no zero
| Program | Functional | Cutoff (eV) | Cell | Å³/atom | k-points | Energy (eV) | Pressure (GPa) | Largest force (eV/Å) |
| --- | --- | --- | --- | --- | --- | --- | --- | --- |
| VASP | r2scan+rvv10 (spin) | 500 | S2O4 | 20.294 | 12 | −45.03893 |  | 0.1771 |
| VASP | r2scan+rvv10 | 600 | S2O4 | 16.910 | 12 | −45.15052 | −0.044 | 0.0152 |
| VASP | r2scan+rvv10 | 600 | S2O4 | 16.911 | 12 | −45.15011 | 0.001 | 0.0002 |
| VASP | r2scan+rvv10 | 600 | S2O4 | 16.911 | 42 | −45.15017 | −0.020 | 0.0004 |
| VASP | r2scan+rvv10 (spin) | 500 | Cr4S4O20 | 11.253 | 8 | −260.35743 |  | 0.3457 |
| VASP | r2scan+rvv10 (spin) | 600 | Cr4S4O20 | 10.891 | 8 | −260.70029 | 0.052 | 0.0203 |
| VASP | r2scan+rvv10 (spin) | 600 | Cr4S4O20 | 10.891 | 35 | −260.57648 | 0.121 | 0.0376 |
| VASP | r2scan+rvv10 | 500 | Cr4S4O20 | 10.891 | 16 | −255.51256 |  | 0.3279 |
| VASP | r2scan+rvv10 (spin) | 500 | Cr4S4O20 | 10.891 | 16 | −260.32650 |  | 0.1121 |
| VASP | r2scan+rvv10 (spin) | 500 | Cr4S4O20 | 10.891 | 16 | −259.05680 |  | 0.3895 |
| VASP | r2scan+rvv10 (spin) | 500 | Cr4S4O20 | 10.891 | 16 | −260.33361 |  | 0.1230 |
| VASP | r2scan+rvv10 (spin) | 500 | Cr4S4O20 | 10.891 | 16 | −259.04476 |  | 0.3866 |
| VASP | r2scan+rvv10 (spin) | 500 | Cr4S4O20 | 12.428 | 12 | −257.30930 |  | 2.2167 |
| VASP | r2scan+rvv10 (spin) | 500 | Cr4S4O20 | 12.428 | 12 | −255.87574 |  | 2.1833 |
| VASP | r2scan+rvv10 (spin) | 500 | Cr4S4O20 | 12.428 | 12 | −257.30831 |  | 2.2150 |
| VASP | r2scan+rvv10 (spin) | 600 | Cr4S4O20 | 10.891 | 20 | −260.56756 | 0.115 | 0.0754 |
| VASP | r2scan+rvv10 (spin) | 500 | Cr4O6 | 9.773 | 13 | −125.14555 |  | 0.0436 |
| VASP | r2scan+rvv10 (spin) | 600 | Cr4O6 | 9.686 | 10 | −125.20748 | 0.102 | 0.0005 |
| VASP | r2scan+rvv10 | 500 | Cr4O6 | 9.686 | 13 | −117.00098 |  | 1.2994 |
| VASP | r2scan+rvv10 (spin) | 500 | Cr4O6 | 9.686 | 13 | −125.14691 |  | 0.0029 |
| VASP | r2scan+rvv10 (spin) | 500 | Cr4O6 | 9.686 | 13 | −125.13954 |  | 0.4577 |
| VASP | r2scan+rvv10 (spin) | 500 | Cr4O6 | 9.686 | 13 | −125.25606 |  | 0.2017 |
| VASP | r2scan+rvv10 (spin) | 500 | Cr4O6 | 9.686 | 13 | −125.39213 |  | 0.3998 |
| VASP | r2scan+rvv10 (spin) | 500 | Cr8O12 | 9.686 | 16 | −250.62409 |  | 0.5019 |
| VASP | r2scan+rvv10 (spin) | 600 | Cr4O6 | 9.569 | 10 | −125.51719 | 0.011 | 0.0075 |
| VASP | r2scan+rvv10 (spin) | 600 | Cr8O12 | 9.587 | 8 | −250.88161 | 0.011 | 0.0080 |
| VASP | r2scan+rvv10 (spin) | 500 | Li8S8O28 | 12.301 | 6 | −335.45703 |  | 0.2441 |
| VASP | r2scan+rvv10 | 600 | Li8S8O28 | 11.645 | 4 | −335.87946 | 0.023 | 0.0160 |
| VASP | r2scan+rvv10 | 600 | Li8S8O28 | 11.645 | 15 | −335.88003 | −0.101 | 0.0169 |
| VASP | r2scan+rvv10 (spin) | 500 | Ga4O6 | 10.505 | 20 | −99.73095 |  | 0.1002 |
| VASP | r2scan+rvv10 | 600 | Ga4O6 | 10.472 | 13 | −99.74657 | 0.013 | 0.0108 |
| VASP | r2scan+rvv10 | 600 | Ga4O6 | 10.472 | 58 | −99.75149 | 0.035 | 0.0108 |
| VASP | r2scan+rvv10 (spin) | 500 | Li8S4O16 | 11.763 | 8 | −213.84761 |  | 0.1291 |
| VASP | r2scan+rvv10 | 600 | Li8S4O16 | 11.440 | 6 | −214.01559 | 0.085 | 0.0225 |
| VASP | r2scan+rvv10 | 600 | Li8S4O16 | 11.440 | 22 | −214.01417 | −0.040 | 0.0210 |
